# A search for the first reaction for F1-1: KRbAgSn3F9

Its self-consistent runs, the preliminary ones and those for corrections included. Energies and band edges depend on the cutoff and k-points, and different programs and functionals share no zero
| Program | Functional | Cutoff (eV) | Cell | Å³/atom | k-points | Energy (eV) | Pressure (GPa) | Largest force (eV/Å) |
| --- | --- | --- | --- | --- | --- | --- | --- | --- |
| VASP | r2scan+rvv10 (spin) | 500 | Sn8F16 | 18.086 | 6 | −297.78426 |  | 0.1090 |
| VASP | r2scan+rvv10 | 600 | Sn8F16 | 16.644 | 6 | −297.94433 | 0.050 | 0.0166 |
| VASP | r2scan+rvv10 | 600 | Sn8F16 | 16.644 | 20 | −297.94748 | 0.074 | 0.0172 |
| VASP | r2scan+rvv10 (spin) | 500 | K6Sn12F30 | 18.760 | 6 | −551.45131 |  | 0.1318 |
| VASP | r2scan+rvv10 | 600 | K6Sn12F30 | 17.884 | 3 | −551.68063 | −0.007 | 0.0379 |
| VASP | r2scan+rvv10 | 600 | K6Sn12F30 | 17.884 | 14 | −551.68095 | 0.012 | 0.0380 |
| VASP | r2scan+rvv10 (spin) | 500 | Rb2Sn1F6 | 16.778 | 10 | −100.25973 |  | 0.0145 |
| VASP | r2scan+rvv10 | 600 | Rb2Sn1F6 | 16.288 | 10 | −100.26470 | 0.036 | 0.0034 |
| VASP | r2scan+rvv10 | 600 | Rb2Sn1F6 | 16.288 | 26 | −100.26625 | 0.010 | 0.0045 |
| VASP | r2scan+rvv10 (spin) | 500 | Mg4O8 | 9.434 | 8 | −85.56784 |  | 0.1088 |
| VASP | r2scan+rvv10 | 600 | Mg4O8 | 9.289 | 6 | −85.58660 | 0.085 | 0.0065 |
| VASP | r2scan+rvv10 | 600 | Mg4O8 | 9.289 | 22 | −85.58614 | 0.089 | 0.0067 |
| VASP | r2scan+rvv10 (spin) | 500 | Mg1O1 | 9.263 | 16 | −15.89598 |  | 0.0000 |
| VASP | r2scan+rvv10 | 600 | Mg1O1 | 9.173 | 16 | −15.89379 | 0.041 | 0.0000 |
| VASP | r2scan+rvv10 | 600 | Mg1O1 | 9.173 | 47 | −15.89402 | 0.042 | 0.0000 |
| VASP | r2scan+rvv10 (spin) | 500 | Mg12O12 | 9.341 | 7 | −189.66485 |  | 0.0317 |
| VASP | r2scan+rvv10 | 600 | Mg12O12 | 9.227 | 6 | −189.64492 | 0.024 | 0.0032 |
| VASP | r2scan+rvv10 | 600 | Mg12O12 | 9.227 | 14 | −189.64770 | 0.016 | 0.0028 |
| VASP | r2scan+rvv10 (spin) | 500 | Mg8O8 | 9.372 | 8 | −126.07959 |  | 0.0653 |
| VASP | r2scan+rvv10 | 600 | Mg8O8 | 9.251 | 8 | −126.07333 | 0.035 | 0.0068 |
| VASP | r2scan+rvv10 | 600 | Mg8O8 | 9.251 | 21 | −126.07379 | 0.041 | 0.0067 |
| VASP | r2scan+rvv10 (spin) | 500 | Sn2O4 | 12.091 | 15 | −83.33456 |  | 0.0493 |
| VASP | r2scan+rvv10 | 600 | Sn2O4 | 12.034 | 12 | −83.33603 | −0.226 | 0.0032 |
| VASP | r2scan+rvv10 | 600 | Sn2O4 | 12.034 | 42 | −83.34061 | −0.148 | 0.0051 |
| VASP | r2scan+rvv10 (spin) | 500 | K1Mg1F3 | 12.656 | 10 | −38.78097 |  | 0.0000 |
| VASP | r2scan+rvv10 | 600 | K1Mg1F3 | 12.374 | 8 | −38.78333 | −0.049 | 0.0000 |
| VASP | r2scan+rvv10 | 600 | K1Mg1F3 | 12.374 | 28 | −38.78333 | −0.046 | 0.0000 |
| VASP | r2scan+rvv10 (spin) | 500 | Rb6Sn12F30 | 19.991 | 4 | −597.16543 |  | 0.1060 |
| VASP | r2scan+rvv10 | 600 | Rb6Sn12F30 | 18.971 | 3 | −597.40949 | 0.007 | 0.0486 |
| VASP | r2scan+rvv10 | 600 | Rb6Sn12F30 | 18.964 | 3 | −597.41410 | −0.004 | 0.0310 |
| VASP | r2scan+rvv10 | 600 | Rb6Sn12F30 | 18.964 | 14 | −597.41595 | −0.021 | 0.0369 |
| VASP | r2scan+rvv10 (spin) | 500 | Sn16O4F24 | 19.535 | 4 | −578.66340 |  | 0.0851 |
| VASP | r2scan+rvv10 | 600 | Sn16O4F24 | 18.435 | 4 | −578.75719 | −0.009 | 0.0161 |
| VASP | r2scan+rvv10 | 600 | Sn16O4F24 | 18.435 | 12 | −578.76105 | −0.006 | 0.0167 |
| VASP | r2scan+rvv10 (spin) | 500 | Rb16Sn16F48 | 21.638 | 3 | −995.63352 |  | 0.1437 |
| VASP | r2scan+rvv10 | 600 | Rb16Sn16F48 | 19.638 | 2 | −996.41615 | 0.002 | 0.0195 |
| VASP | r2scan+rvv10 | 600 | Rb16Sn16F48 | 19.638 | 8 | −996.41821 | 0.026 | 0.0249 |
